# A search for the first reaction for F1-1: AlCrGaAgBr8O

Its self-consistent runs, the preliminary ones and those for corrections included. Energies and band edges depend on the cutoff and k-points, and different programs and functionals share no zero
| Program | Functional | Cutoff (eV) | Cell | Å³/atom | k-points | Energy (eV) | Pressure (GPa) | Largest force (eV/Å) |
| --- | --- | --- | --- | --- | --- | --- | --- | --- |
| VASP | r2scan+rvv10 (spin) | 500 | Al2Br6 | 28.460 | 10 | −101.70177 |  | 0.0433 |
| VASP | r2scan+rvv10 | 600 | Al2Br6 | 26.944 | 7 | −101.73501 | −0.002 | 0.0038 |
| VASP | r2scan+rvv10 | 600 | Al2Br6 | 26.944 | 33 | −101.73824 | 0.012 | 0.0031 |
| VASP | r2scan+rvv10 (spin) | 500 | Al4O6 | 8.514 | 13 | −95.09788 |  | 0.0294 |
| VASP | r2scan+rvv10 | 600 | Al4O6 | 8.441 | 10 | −95.10422 | 0.030 | 0.0027 |
| VASP | r2scan+rvv10 | 600 | Al4O6 | 8.441 | 32 | −95.10554 | 0.064 | 0.0028 |
| VASP | r2scan+rvv10 (spin) | 500 | Cr2Br6 | 28.369 | 5 | −119.93638 |  | 0.0331 |
| VASP | r2scan+rvv10 (spin) | 600 | Cr2Br6 | 26.500 | 4 | −120.01671 | −0.007 | 0.0011 |
| VASP | r2scan+rvv10 | 500 | Cr2Br6 | 26.500 | 5 | −114.64652 |  | 0.4905 |
| VASP | r2scan+rvv10 (spin) | 500 | Cr2Br6 | 26.500 | 5 | −119.98254 |  | 0.0041 |
| VASP | r2scan+rvv10 (spin) | 500 | Cr2Br6 | 26.500 | 5 | −119.95065 |  | 0.0166 |
| VASP | r2scan+rvv10 (spin) | 500 | Cr4Br12 | 26.500 | 4 | −239.95921 |  | 0.0073 |
| VASP | r2scan+rvv10 (spin) | 500 | Cr2Br6 | 26.500 | 8 | −119.98251 |  | 0.0044 |
| VASP | r2scan+rvv10 (spin) | 500 | Cr4Br12 | 26.500 | 4 | −239.89876 |  | 0.0161 |
| VASP | r2scan+rvv10 (spin) | 600 | Cr2Br6 | 26.500 | 19 | −120.01570 | 0.071 | 0.0031 |
| VASP | r2scan+rvv10 (spin) | 500 | Ga2Ag2Br8 | 34.100 | 6 | −173.09906 |  | 0.0090 |
| VASP | r2scan+rvv10 | 600 | Ga2Ag2Br8 | 32.304 | 4 | −173.15267 | −0.009 | 0.0014 |
| VASP | r2scan+rvv10 | 600 | Ga2Ag2Br8 | 32.304 | 12 | −173.19628 | −0.064 | 0.0127 |
| VASP | r2scan+rvv10 (spin) | 500 | Al4Br12 | 35.867 | 6 | −202.96089 |  | 0.0739 |
| VASP | r2scan+rvv10 | 600 | Al4Br12 | 32.164 | 5 | −203.10776 | 0.010 | 0.0068 |
| VASP | r2scan+rvv10 | 600 | Al4Br12 | 32.164 | 18 | −203.11099 | 0.019 | 0.0074 |
| VASP | r2scan+rvv10 (spin) | 500 | Mg4O8 | 9.434 | 8 | −85.56784 |  | 0.1088 |
| VASP | r2scan+rvv10 | 600 | Mg4O8 | 9.289 | 6 | −85.58660 | 0.085 | 0.0065 |
| VASP | r2scan+rvv10 | 600 | Mg4O8 | 9.289 | 22 | −85.58614 | 0.089 | 0.0067 |
| VASP | r2scan+rvv10 (spin) | 500 | Mg1O1 | 9.263 | 16 | −15.89598 |  | 0.0000 |
| VASP | r2scan+rvv10 | 600 | Mg1O1 | 9.173 | 16 | −15.89379 | 0.041 | 0.0000 |
| VASP | r2scan+rvv10 | 600 | Mg1O1 | 9.173 | 47 | −15.89402 | 0.042 | 0.0000 |
| VASP | r2scan+rvv10 (spin) | 500 | Mg12O12 | 9.341 | 7 | −189.66485 |  | 0.0317 |
| VASP | r2scan+rvv10 | 600 | Mg12O12 | 9.227 | 6 | −189.64492 | 0.024 | 0.0032 |
| VASP | r2scan+rvv10 | 600 | Mg12O12 | 9.227 | 14 | −189.64770 | 0.016 | 0.0028 |
| VASP | r2scan+rvv10 (spin) | 500 | Mg8O8 | 9.372 | 8 | −126.07959 |  | 0.0653 |
| VASP | r2scan+rvv10 | 600 | Mg8O8 | 9.251 | 8 | −126.07333 | 0.035 | 0.0068 |
| VASP | r2scan+rvv10 | 600 | Mg8O8 | 9.251 | 21 | −126.07379 | 0.041 | 0.0067 |
| VASP | r2scan+rvv10 (spin) | 500 | Mg1Br2 | 27.920 | 12 | −35.28991 |  | 0.0003 |
| VASP | r2scan+rvv10 | 600 | Mg1Br2 | 26.528 | 9 | −35.29247 | −0.004 | 0.0008 |
| VASP | r2scan+rvv10 | 600 | Mg1Br2 | 26.528 | 38 | −35.30372 | −0.064 | 0.0058 |
| VASP | r2scan+rvv10 (spin) | 500 | Cr4O6 | 9.773 | 13 | −125.14555 |  | 0.0436 |
| VASP | r2scan+rvv10 (spin) | 600 | Cr4O6 | 9.686 | 10 | −125.20748 | 0.102 | 0.0005 |
| VASP | r2scan+rvv10 | 500 | Cr4O6 | 9.686 | 13 | −117.00098 |  | 1.2994 |
| VASP | r2scan+rvv10 (spin) | 500 | Cr4O6 | 9.686 | 13 | −125.14691 |  | 0.0029 |
| VASP | r2scan+rvv10 (spin) | 500 | Cr4O6 | 9.686 | 13 | −125.13954 |  | 0.4577 |
| VASP | r2scan+rvv10 (spin) | 500 | Cr4O6 | 9.686 | 13 | −125.25606 |  | 0.2017 |
| VASP | r2scan+rvv10 (spin) | 500 | Cr4O6 | 9.686 | 13 | −125.39213 |  | 0.3998 |
| VASP | r2scan+rvv10 (spin) | 500 | Cr8O12 | 9.686 | 16 | −250.62409 |  | 0.5019 |
| VASP | r2scan+rvv10 (spin) | 600 | Cr4O6 | 9.569 | 10 | −125.51719 | 0.011 | 0.0075 |
| VASP | r2scan+rvv10 (spin) | 600 | Cr8O12 | 9.587 | 8 | −250.88161 | 0.012 | 0.0080 |
| VASP | r2scan+rvv10 (spin) | 500 | Ag2Br2 | 24.278 | 22 | −65.35922 |  | 0.0236 |
| VASP | r2scan+rvv10 | 600 | Ag2Br2 | 23.610 | 14 | −65.40734 | 0.035 | 0.0174 |
| VASP | r2scan+rvv10 | 600 | Ag2Br2 | 23.610 | 67 | −65.41058 | 0.064 | 0.0176 |
| VASP | r2scan+rvv10 (spin) | 500 | Cr2Br6 | 31.342 | 5 | −119.78610 |  | 0.0491 |
| VASP | r2scan+rvv10 (spin) | 600 | Cr2Br6 | 26.516 | 4 | −120.01693 | −0.064 | 0.0119 |
| VASP | r2scan+rvv10 (spin) | 600 | Cr2Br6 | 26.514 | 4 | −120.01679 | 0.004 | 0.0026 |
| VASP | r2scan+rvv10 | 500 | Cr2Br6 | 26.514 | 5 | −114.64656 |  | 0.4921 |
| VASP | r2scan+rvv10 (spin) | 500 | Cr2Br6 | 26.514 | 5 | −119.98250 |  | 0.0037 |
| VASP | r2scan+rvv10 (spin) | 500 | Cr2Br6 | 26.514 | 5 | −119.95059 |  | 0.0203 |
| VASP | r2scan+rvv10 (spin) | 500 | Cr4Br12 | 26.514 | 4 | −239.95922 |  | 0.0054 |
| VASP | r2scan+rvv10 (spin) | 500 | Cr2Br6 | 26.514 | 8 | −119.98243 |  | 0.0060 |
| VASP | r2scan+rvv10 (spin) | 500 | Cr4Br12 | 26.514 | 4 | −239.89871 |  | 0.0188 |
| VASP | r2scan+rvv10 (spin) | 600 | Cr2Br6 | 26.514 | 19 | −120.01572 | 0.070 | 0.0009 |
| VASP | r2scan+rvv10 (spin) | 500 | Cr2Br6 | 31.342 | 14 | −119.78608 |  | 0.0490 |
| VASP | r2scan+rvv10 (spin) | 500 | Cr2Br6 | 31.342 | 14 | −119.75584 |  | 0.0468 |
| VASP | r2scan+rvv10 (spin) | 500 | Cr4Br12 | 31.342 | 8 | −239.57105 |  | 0.0500 |
| VASP | r2scan+rvv10 (spin) | 500 | Mg2Ga4Br16 | 34.333 | 6 | −285.82158 |  | 0.0678 |
| VASP | r2scan+rvv10 | 600 | Mg2Ga4Br16 | 30.236 | 4 | −286.10911 | 0.012 | 0.0164 |
| VASP | r2scan+rvv10 | 600 | Mg2Ga4Br16 | 30.532 | 4 | −286.06810 | −0.004 | 0.0034 |
| VASP | r2scan+rvv10 | 600 | Mg2Ga4Br16 | 30.532 | 13 | −286.11202 | −0.024 | 0.0123 |
| VASP | r2scan+rvv10 (spin) | 500 | Mg2Cr4O8 | 10.434 | 4 | −157.59526 |  | 0.0113 |
| VASP | r2scan+rvv10 (spin) | 600 | Mg2Cr4O8 | 10.327 | 4 | −157.65632 | 0.036 | 0.0003 |
| VASP | r2scan+rvv10 | 500 | Mg2Cr4O8 | 10.327 | 4 | −148.56077 |  | 0.5690 |
| VASP | r2scan+rvv10 (spin) | 500 | Mg2Cr4O8 | 10.327 | 4 | −157.61079 |  | 0.0141 |
| VASP | r2scan+rvv10 (spin) | 500 | Mg2Cr4O8 | 10.327 | 6 | −157.75480 |  | 0.1612 |
| VASP | r2scan+rvv10 (spin) | 500 | Mg4Cr8O16 | 10.327 | 10 | −315.36760 |  | 0.3661 |
| VASP | r2scan+rvv10 (spin) | 500 | Mg2Cr4O8 | 10.327 | 8 | −157.60779 |  | 0.0154 |
| VASP | r2scan+rvv10 (spin) | 500 | Mg4Cr8O16 | 10.327 | 10 | −315.51731 |  | 0.2226 |
| VASP | r2scan+rvv10 (spin) | 600 | Mg4Cr8O16 | 10.261 | 6 | −315.65378 | −0.108 | 0.0239 |
